# Excerpts of the magnetic runs: K4CrIr2O8 (part 3 of 4)

These runs are our DFT code's, and start from VASP's structure. Unless another functional is named they are based on r²SCAN, with a Hubbard U where the polymorph has one.

The nominal charges in K4CrIr2O8 are K +1, Cr +4, Ir +4 and O -2.

Our DFT code, high-frequency dielectric tensor by linear response in HSE06, polymorph S26, and the hybrid's share of exact exchange
  2.708   -0.000    0.000
 -0.000    5.758    0.000
  0.000    0.000    2.490
3 / trace = 3 / 10.955 = 0.274
Our DFT code warned that the k-mesh looks too coarse for this response.

On the structure relaxed in r2SCAN+EpsX+D4, polymorph S26 (60 atoms, Pc, 18.241 Å³ an atom). The gaps are between the points of a coarse k-mesh, and so are upper limits
method and order                E (eV)         gap (eV)  net moment (μB)  moments (μB)
r2SCAN+EpsX+D4, lowest order    -151942.92004  3.257     0.0              O |m| 0.00 to 0.21 Cr -0.00,-0.00,-0.00,-0.00 Ir +0.49,+0.49,-0.49,-0.49,+0.49,+0.49,-0.49,-0.49
r2SCAN+EpsX+D4, parallel spins  -151942.23305  2.258     8.0              O |m| 0.00 to 0.21 Cr -0.00,-0.00,-0.00,-0.00 Ir +0.44,+0.44,+0.44,+0.44,+0.44,+0.44,+0.44,+0.44
HSE06+D4, lowest order          -151780.03365  1.915     0.0              O |m| 0.00 to 0.20 Cr -0.00,-0.00,-0.00,-0.00 Ir +0.39,+0.40,-0.39,-0.40,+0.39,+0.40,-0.39,-0.40

The lowest order's own cell after that relaxation, and its moments over 0.3 μB, polymorph S26
a =   0.0000  -5.3819  -0.0000  (Å; length 5.382)
b = -10.4021   0.0000   0.0042  (Å; length 10.402)
c =   0.0478  -0.0000 -19.5502  (Å; length 19.550)
element  fractional position   moment (μB)
Ir       0.9688 0.5066 0.1248  +0.49
Ir       0.4866 0.5009 0.3758  +0.49
Ir       0.5191 0.5016 0.1267  -0.49
Ir       0.9617 0.5055 0.8778  -0.49
Ir       0.0305 0.5066 0.6248  +0.49
Ir       0.5127 0.5009 0.8759  +0.49
Ir       0.4802 0.5016 0.6267  -0.49
Ir       0.0376 0.5055 0.3778  -0.49

Starting structure, polymorph S3, as r²SCAN+rVV10 relaxed it
atoms  volume (Å³ an atom)
30     17.872

Our DFT code, linear response in r²SCAN+U, polymorph S3, in a first state, with U in = Cr 4.0 eV, Ir 4.0 eV, cell repeated 1×1×1
Crystal: 30 atoms, lattice volume = 536.166 Å³
Cr (atom 24 and its equivalents): n₀ = 4.3660, χ₀ = -0.5749 eV⁻¹, χ = -0.1396 eV⁻¹, U = 5.423 eV
Ir (atom 26 and its equivalents): n₀ = 7.3754, χ₀ = -0.5500 eV⁻¹, χ = -0.1763 eV⁻¹, U = 3.792 eV
Ir (atom 27 and its equivalents): n₀ = 7.3754, χ₀ = -0.5500 eV⁻¹, χ = -0.1763 eV⁻¹, U = 3.792 eV

Our DFT code, linear response in r²SCAN+U, polymorph S3, in the lowest state of the search below, with U in = Cr 5.42 eV, Ir 3.79 eV, cell repeated 1×1×1
Crystal: 30 atoms, lattice volume = 536.166 Å³
Cr (atom 24 and its equivalents): n₀ = 4.3514, χ₀ = -0.5748 eV⁻¹, χ = -0.1397 eV⁻¹, U = 5.417 eV
Ir (atom 26 and its equivalents): n₀ = 7.3262, χ₀ = -0.4326 eV⁻¹, χ = -0.1694 eV⁻¹, U = 3.521 eV
Ir (atom 27 and its equivalents): n₀ = 7.3262, χ₀ = -0.4326 eV⁻¹, χ = -0.1694 eV⁻¹, U = 3.521 eV

U by element, polymorph S3. The U used comes from the state before the last search, as the mean over that element's sites, and the last column is how far it moves when recalculated in that search's lowest state
element  U used (eV)  from             change (eV)
Cr       5.42         linear response  0.0
Ir       3.79         linear response  -0.27

Occupation-matrix control in r²SCAN+U, polymorph S3, Cr with 2 electrons: 12 of 12 starts converged, and the lowest 12 end within 1 meV an ion of each other
above lowest (eV an ion)  gap (eV)  moments (μB)
0.0000                    0.28      O |m| 0.00 to 0.23 Cr +0.00,+0.00 Ir |m| 0.42 to 0.42

Occupation-matrix control in r²SCAN+U, polymorph S3, Ir with 5 electrons: 5 of 5 starts converged (the shell has 1 high-spin filling), and the lowest 5 are listed
start                        above lowest (eV an ion)  gap (eV)  moments (μB)
↑ z2 xz yz xy, ↓ xz          0.0000                    0.56      O |m| 0.00 to 0.19 Cr -0.00,-0.00 Ir |m| 0.45 to 0.45
↑ z2 xz yz x2-y2 xy, ↓ none  0.0127                    0.28      O |m| 0.00 to 0.23 Cr -0.00,-0.00 Ir |m| 0.42 to 0.42
↑ xz yz xy, ↓ xz yz          0.0127                    0.28      O |m| 0.00 to 0.23 Cr -0.00,-0.00 Ir |m| 0.42 to 0.42
↑ z2 xz yz xy, ↓ yz          0.0303                    0.52      O |m| 0.00 to 0.19 Cr -0.00,-0.00 Ir |m| 0.44 to 0.44
↑ xz yz xy, ↓ yz xy          0.0303                    0.52      O |m| 0.00 to 0.19 Cr -0.00,-0.00 Ir |m| 0.44 to 0.44

U-ramping in r²SCAN+U, polymorph S3
share of U  E (eV)        gap (eV)
0           -76002.89198  0.172
0.1         -76000.28738  0.0
0.2         -75997.71822  0.0
0.4         -75992.56215  0.0
0.6         -75987.44002  0.0
0.8         -75982.36214  0.0
1           -75977.39727  0.215

The routes to the ground state at that U, polymorph S3. Each is named for its start, which the run is free to leave. The fillings tried have the nominal charge's count of electrons, or one within an electron of it. Where none of them beat the state that the search began with, an element's lowest filling is that state's
route                          E (eV)        gap (eV)  moments (μB)
lowest of all                  -75977.89425  1.387     O |m| 0.00 to 0.16 Cr +0.00,+0.00 Ir -0.55,+0.55,-0.55,+0.55
each element's lowest filling  -75977.6068   0.564     O |m| 0.00 to 0.19 Cr -0.00,-0.00 Ir +0.45,+0.45,+0.45,+0.45
Our code's search              -75977.89425  1.387     O |m| 0.00 to 0.16 Cr +0.00,+0.00 Ir -0.55,+0.55,-0.55,+0.55
U-ramping                      -75977.39727  0.215     O |m| 0.00 to 0.15 Cr -0.01,-0.01 Ir -0.01,+0.50,-0.01,+0.50

Unlike fillings after relaxation of the cell and atoms in r²SCAN+U+D4, polymorph S3. The spin orders are calculated on filling 2
state      atoms  volume (Å³ an atom)  space group  E (eV)        gap (eV)  moments (μB)
filling 1  30     17.955               C2/m         -75979.83553  1.437     O |m| 0.00 to 0.15 Cr -0.00,-0.00 Ir +0.46,+0.46,+0.46,+0.46
filling 2  30     18.012               P-1          -75979.94763  1.442     O |m| 0.00 to 0.20 Cr -0.00,-0.00 Ir +0.48,+0.48,+0.48,+0.48

The same in HSE06+D4, polymorph S3
state      E (eV)        gap (eV)  moments (μB)
filling 2  -75890.09804  1.555     O |m| 0.00 to 0.21 Cr -0.00,-0.00 Ir +0.46,+0.47,+0.46,+0.47
filling 1  -75889.78906  1.072     O |m| 0.00 to 0.20 Cr -0.00,-0.00 Ir +0.44,+0.43,+0.44,+0.43

The primitive cell to which the supercells and wavevectors below refer, and its spins, polymorph S3
a =   5.3646  -4.6532   0.0256  (Å; length 7.102)
b =   5.4995   4.8057  -0.0025  (Å; length 7.303)
c =   0.5316   4.7052  10.5059  (Å; length 11.524)
element  fractional position   moment (μB)
Ir       0.1320 0.6439 0.0076  +0.48
Ir       0.6472 0.1303 0.9965  +0.48
Ir       0.8678 0.3570 0.9919  +0.48
Ir       0.3526 0.8707 0.0030  +0.48

Collinear spin orders in r²SCAN+U, polymorph S3: the lowest 14 of 43, each against parallel spins in its own supercell (rows of the matrix on the primitive cell)
supercell    spins         above parallel (meV a primitive cell)  gap (eV)
110/020/001  udduduud      -0.819                                 1.50
101/011/002  ududdudu      -0.817                                 1.50
102/011/003  uuduududduuu  -0.550                                 1.47
101/012/003  uuududuududu  -0.549                                 1.47
100/010/002  uudddduu      -0.000                                 1.45
200/010/001  uuuudddd      0.114                                  1.58
101/010/002  uudddduu      0.116                                  1.58
100/020/001  udduduud      0.323                                  1.57
100/011/002  ududdudu      0.326                                  1.57
100/011/002  uudddduu      3.857                                  1.58
101/010/002  ududdudu      3.891                                  1.58
200/010/001  udduduud      3.892                                  1.58
100/010/001  uddu          4.892                                  1.63
100/010/002  ududdudu      4.892                                  1.63

The order that is called the lowest from here on, polymorph S3
ududdudu in 101/011/002
It lies 0.003 meV a primitive cell above udduduud in 110/020/001, and is taken because a near-tie goes to the earlier supercell in a fixed list, and to parallel spins.

Heisenberg fit, E = −Σ J s·s′ over pairs of unit spins within 11.0 Å, polymorph S3: 43 orders, rms energy 52.017 meV, rms miss of an order that is left out 1.319 meV
pair   distance (Å)  pairs a cell  J (meV)         error (meV)
Ir–Ir  2.43–2.43     2             18.448          0.107
Ir–Ir  3.01–3.02     2             1.542           0.161
Ir–Ir  4.54–4.54     2             -0.109          0.112
Ir–Ir  4.92–5.08     3             0.004           0.100
Ir–Ir  5.22–5.42     2             -0.193          0.154
Ir–Ir  5.44–5.55     7             0.113           0.059
Ir–Ir  5.67–5.67     2             -0.062          0.117
Ir–Ir  7.10–7.10     4             0.045           0.052
Ir–Ir  7.30–7.30     4             -0.003          0.051
Ir–Ir  7.86–7.87     2             not determined
Ir–Ir  8.44–8.44     2             not determined
Ir–Ir  9.06–9.06     2             not determined
Ir–Ir  9.29–9.47     7             not determined
Ir–Ir  9.65–9.84     8             not determined
Ir–Ir  9.88–10.03    2             not determined
Ir–Ir  10.18–10.18   1             not determined
Ir–Ir  10.42–10.61   4             not determined
Ir–Ir  10.63–10.77   6             not determined
Ir–Ir  10.86–10.98   10            -0.084          0.033

Our DFT code, HSE06, polymorph S3, the lowest order, run in supercell 101/011/002
Crystal: 60 atoms, lattice volume = 1080.721 Å³
Magnetization: 0.0000 μB (264.0000 up, 264.0000 down)
Absolute magnetization: 8.7330 μB (∫|ρ↑−ρ↓|, with the PAW one-centre terms)
E sigma→0 (E₀):  -151772.323190 eV

Our DFT code, HSE06, polymorph S3, a rival (uuuu in 100/010/001), run in supercell 101/011/002
Crystal: 60 atoms, lattice volume = 1080.721 Å³
Magnetization: 8.0000 μB (268.0000 up, 260.0000 down)
Absolute magnetization: 8.7386 μB (∫|ρ↑−ρ↓|, with the PAW one-centre terms)
E sigma→0 (E₀):  -151772.320428 eV

That rival above the lowest order, polymorph S3. It is the closest among the orders that fit one supercell with the lowest, kept their moments before the hybrid and differ from it in the fitted pairs' alignments. The hybrid's difference is rounded to a hundredth of a meV
functional  meV a primitive cell
r²SCAN+U    0.817
HSE06       1.380
other orders that lie below that rival in r²SCAN+U and weren't run in HSE06: 4, the nearest within 0.003 meV of the lowest

Classical Monte Carlo on the fitted couplings, without anisotropy, polymorph S3. Those that aren't determined keep the damped fit's own values. The order parameter m is the root of the spins' share in their strongest wavevector, and the other columns are the largest cell's. χ is from the net moment's mean square with nothing subtracted, so in a cell with a net moment it grows with the cell
T (K)  m, 576 spins  m, 1536 spins  m, 4608 spins  C (k_B a spin)  χ (μB/T a spin)  net moment / saturation  wavevector
1.71   0.851         0.885          0.840          1.09            0.0124           0.009                    0.25 0.667 0.25
2.11   0.820         0.847          0.836          0.89            0.0135           0.010                    0.25 0.667 0.25
2.8    0.722         0.782          0.756          0.93            0.0155           0.012                    0.25 0.667 0.25
3.71   0.676         0.622          0.644          0.98            0.0195           0.016                    0.25 0.667 0.25
4.93   0.381         0.355          0.340          1.33            0.0201           0.019                    0.25 0.667 0.25
6.09   0.273         0.231          0.158          0.81            0.0178           0.020                    0.25 0.667 0.25
8.08   0.231         0.158          0.100          0.91            0.0164           0.022                    0.25 0.667 0.125
10     0.210         0.140          0.087          0.90            0.0127           0.022                    0.25 0.667 0.375

Peaks in that Monte Carlo, polymorph S3
spins  peak of m's variance (K)  maximum of smoothed C (K)  its height (k_B a spin)
576    4.44                      3.98                       1.24
1536   4.83                      3.71                       1.24
4608   4.98                      4.59                       1.37
peak of m's variance for 8 sets of couplings drawn from the fit's errors, each cooled through half as many temperatures, 576 spins (K): 5.36, 2.05, 3.2, 4.53, 3.34, 9.63, 3.52, 5.43
their standard deviation (K): 2.32
m at the lowest temperature (1.71 K), from the smallest cell to the largest: 0.851, 0.885, 0.840
the largest cell's strongest wavevector at the 17 temperatures below the peak: 0.25 0.667 0.25 at 17
its highest m there: 0.848

The lowest order after its own relaxation in r²SCAN+U+D4, polymorph S3. A supercell has its own k-mesh, so this energy doesn't compare with the primitive cell's
state         atoms  volume (Å³ an atom)  space group  E (eV)         gap (eV)  moments (μB)
lowest order  60     18.012               P-1          -151959.89734  1.497     O |m| 0.00 to 0.20 Cr -0.00,-0.00,+0.00,+0.00 Ir +0.48,-0.48,+0.48,-0.48,-0.48,+0.48,-0.48,+0.48



Our DFT code, the lowest of the runs with spin–orbit coupling, polymorph S3. Fully relativistic potentials give this energy a zero of its own.
  R²SCAN+U gives a shell that isn't half full too little orbital moment, in an f shell by several times, so its orbital and total
  moments here are unreliable
Magnetization: |M| = 0.0000 μB,  M = (-0.0000, +0.0000, +0.0000) μB
E sigma→0 (E₀):  -151745.167118 eV
--- Hubbard shell moments (per corrected site; Tr N in electrons; μ in μ_B) ---
  shell 0 (Cr): Tr N=4.3506  μ_S=(-0.0002, +0.0000, -0.0002)  μ_L=(-0.0001, +0.0001, +0.0000)  μ=(-0.0003, +0.0001, -0.0001)
  shell 1 (Cr): Tr N=4.3506  μ_S=(-0.0002, +0.0000, -0.0002)  μ_L=(-0.0001, +0.0001, +0.0000)  μ=(-0.0003, +0.0001, -0.0001)
  shell 2 (Ir): Tr N=7.2728  μ_S=(+0.5976, -0.0844, +0.4606)  μ_L=(+0.2290, -0.0339, +0.2456)  μ=(+0.8266, -0.1182, +0.7062)
  shell 3 (Ir): Tr N=7.2795  μ_S=(-0.5210, +0.0672, -0.3466)  μ_L=(-0.1212, -0.0175, -0.0468)  μ=(-0.6422, +0.0496, -0.3934)
  shell 4 (Ir): Tr N=7.2731  μ_S=(+0.5980, -0.0844, +0.4608)  μ_L=(+0.2290, -0.0340, +0.2460)  μ=(+0.8269, -0.1184, +0.7068)
  (the other shells' lines are left out)



Our DFT code, high-frequency dielectric tensor by linear response in HSE06, polymorph S3, and the hybrid's share of exact exchange
  6.602    0.053    0.001
  0.053    2.548   -0.002
  0.001   -0.002    2.727
3 / trace = 3 / 11.877 = 0.253
Our DFT code warned that the k-mesh looks too coarse for this response.

On the structure relaxed in r2SCAN+EpsX+D4, polymorph S3 (60 atoms, P-1, 17.731 Å³ an atom). The gaps are between the points of a coarse k-mesh, and so are upper limits
method and order                E (eV)         gap (eV)  net moment (μB)  moments (μB)
r2SCAN+EpsX+D4, lowest order    -151948.34051  2.729     0.0              O |m| 0.00 to 0.23 Cr +0.00,+0.00,-0.00,-0.00 Ir +0.47,-0.48,+0.47,-0.48,-0.47,+0.48,-0.47,+0.48
r2SCAN+EpsX+D4, parallel spins  -151948.33787  2.724     8.0              O |m| 0.00 to 0.23 Cr -0.00,-0.00,-0.00,-0.00 Ir +0.47,+0.48,+0.47,+0.48,+0.47,+0.48,+0.47,+0.48
HSE06+D4, lowest order          -151780.50007  1.473     0.0              O |m| 0.00 to 0.21 Cr +0.00,+0.00,-0.00,-0.00 Ir +0.46,-0.46,+0.46,-0.46,-0.46,+0.46,-0.46,+0.46

The lowest order's own cell after that relaxation, and its moments over 0.3 μB, polymorph S3
a =   0.1284   9.4676  -0.0324  (Å; length 9.469)
b = -10.7368  -0.1470  -0.0173  (Å; length 10.738)
c =  -4.9151  -0.1028  10.4599  (Å; length 11.558)
element  fractional position   moment (μB)
Ir       0.7584 0.1079 0.0069  +0.47
Ir       0.2413 0.1124 0.9966  -0.48
Ir       0.7419 0.3921 0.9927  +0.47
Ir       0.2590 0.3876 0.0029  -0.48
Ir       0.2584 0.6079 0.0069  -0.47
Ir       0.7413 0.6124 0.9966  +0.48
Ir       0.2419 0.8921 0.9927  -0.47
Ir       0.7590 0.8876 0.0029  +0.48

Starting structure, polymorph S44, as r²SCAN+rVV10 relaxed it
atoms  volume (Å³ an atom)
30     18.346

Our DFT code, linear response in r²SCAN+U, polymorph S44, in a first state, with U in = Cr 4.0 eV, Ir 4.0 eV, cell repeated 2×1×1
Crystal: 60 atoms, lattice volume = 1100.787 Å³
Cr (atom 24 and its equivalents): n₀ = 4.3785, χ₀ = -0.5732 eV⁻¹, χ = -0.1398 eV⁻¹, U = 5.407 eV
Cr (atom 25 and its equivalents): n₀ = 4.3801, χ₀ = -0.5729 eV⁻¹, χ = -0.1399 eV⁻¹, U = 5.403 eV
Ir (atom 26 and its equivalents): n₀ = 7.3324, χ₀ = -0.4157 eV⁻¹, χ = -0.1638 eV⁻¹, U = 3.616 eV
Ir (atom 27 and its equivalents): n₀ = 7.2735, χ₀ = -0.3850 eV⁻¹, χ = -0.1601 eV⁻¹, U = 3.553 eV

Our DFT code, linear response in r²SCAN+U, polymorph S44, in the lowest state of the search below, with U in = Cr 5.4 eV, Ir 3.58 eV, cell repeated 2×1×1
Crystal: 60 atoms, lattice volume = 1100.787 Å³
Cr (atom 24 and its equivalents): n₀ = 4.3642, χ₀ = -0.5731 eV⁻¹, χ = -0.1399 eV⁻¹, U = 5.401 eV
Cr (atom 25 and its equivalents): n₀ = 4.3660, χ₀ = -0.5728 eV⁻¹, χ = -0.1400 eV⁻¹, U = 5.397 eV
Ir (atom 26 and its equivalents): n₀ = 7.2793, χ₀ = -0.4078 eV⁻¹, χ = -0.1641 eV⁻¹, U = 3.543 eV
Ir (atom 27 and its equivalents): n₀ = 7.3357, χ₀ = -0.4358 eV⁻¹, χ = -0.1666 eV⁻¹, U = 3.622 eV
Ir (atom 28 and its equivalents): n₀ = 7.2793, χ₀ = -0.4078 eV⁻¹, χ = -0.1641 eV⁻¹, U = 3.544 eV
Ir (atom 29 and its equivalents): n₀ = 7.3357, χ₀ = -0.4358 eV⁻¹, χ = -0.1666 eV⁻¹, U = 3.622 eV

U by element, polymorph S44. The U used comes from the state before the last search, as the mean over that element's sites, and the last column is how far it moves when recalculated in that search's lowest state
element  U used (eV)  from             change (eV)
Cr       5.4          linear response  0.0
Ir       3.58         linear response  0.0

Occupation-matrix control in r²SCAN+U, polymorph S44, Cr with 2 electrons: 12 of 12 starts converged, and the lowest 12 end within 1 meV an ion of each other
above lowest (eV an ion)  gap (eV)  moments (μB)
0.0000                    1.30      O |m| 0.00 to 0.16 Cr +0.00,+0.00 Ir |m| 0.42 to 0.53

Occupation-matrix control in r²SCAN+U, polymorph S44, Ir with 5 electrons: 5 of 5 starts converged (the shell has 1 high-spin filling), and the lowest 5 are listed
start                        above lowest (eV an ion)  gap (eV)  moments (μB)
↑ z2 xz yz x2-y2 xy, ↓ none  0.0000                    1.30      O |m| 0.00 to 0.16 Cr -0.00,+0.00 Ir |m| 0.41 to 0.53
↑ z2 xz yz xy, ↓ yz          0.0607                    0.52      O |m| 0.00 to 0.25 Cr -0.00,-0.00 Ir |m| 0.38 to 0.40
↑ xz yz xy, ↓ xz yz          0.0607                    0.50      O |m| 0.00 to 0.25 Cr +0.01,+0.01 Ir |m| 0.39 to 0.39
↑ xz yz xy, ↓ yz xy          0.0607                    0.51      O |m| 0.00 to 0.25 Cr -0.00,+0.00 Ir |m| 0.39 to 0.39
↑ z2 xz yz xy, ↓ xz          0.0608                    0.54      O |m| 0.00 to 0.25 Cr -0.00,-0.00 Ir |m| 0.39 to 0.40

U-ramping in r²SCAN+U, polymorph S44
share of U  E (eV)        gap (eV)
0           -76002.83908  0.0
0.1         -76000.31867  0.0
0.2         -75997.80448  0.0
0.4         -75992.79495  0.0
0.6         -75987.95809  0.627
0.8         -75983.13307  0.95
1           -75978.37501  1.303

The routes to the ground state at that U, polymorph S44. Each is named for its start, which the run is free to leave. The fillings tried have the nominal charge's count of electrons, or one within an electron of it. Where none of them beat the state that the search began with, an element's lowest filling is that state's
route                          E (eV)        gap (eV)  moments (μB)
lowest of all                  -75978.3758   1.351     O |m| 0.00 to 0.16 Cr +0.00,+0.00 Ir -0.53,-0.42,+0.53,+0.42
each element's lowest filling  -75978.37501  1.305     O |m| 0.00 to 0.16 Cr +0.00,-0.00 Ir +0.53,+0.42,+0.53,+0.42
Our code's search              -75978.3758   1.351     O |m| 0.00 to 0.16 Cr +0.00,+0.00 Ir -0.53,-0.42,+0.53,+0.42
U-ramping                      -75978.37501  1.303     O |m| 0.00 to 0.16 Cr +0.00,+0.00 Ir +0.53,+0.41,+0.53,+0.41

Unlike fillings after relaxation of the cell and atoms in r²SCAN+U+D4, polymorph S44. The spin orders are calculated on filling 1
state      atoms  volume (Å³ an atom)  space group  E (eV)        gap (eV)  moments (μB)
filling 1  30     18.673               Pm           -75980.22306  1.284     O |m| 0.00 to 0.17 Cr -0.00,-0.00 Ir +0.45,+0.45,+0.45,+0.45
filling 2  30     18.67                Pm           -75980.22304  1.28      O |m| 0.00 to 0.17 Cr -0.00,-0.00 Ir +0.45,+0.45,+0.45,+0.45

The primitive cell to which the supercells and wavevectors below refer, and its spins, polymorph S44
a =   5.4683  -0.0003   0.0682  (Å; length 5.469)
b =  -0.0006   9.8087  -0.0031  (Å; length 9.809)
c =  -0.1363  -0.0032  10.4423  (Å; length 10.443)
element  fractional position   moment (μB)
Ir       0.8161 0.7539 0.9981  +0.45
Ir       0.3648 0.7490 0.0023  +0.45
Ir       0.8176 0.2464 0.9981  +0.45
Ir       0.3663 0.2514 0.0023  +0.45

Collinear spin orders in r²SCAN+U, polymorph S44: the lowest 14 of 55, each against parallel spins in its own supercell (rows of the matrix on the primitive cell)
supercell    spins         above parallel (meV a primitive cell)  gap (eV)
101/010/003  uudduddudduu  -274.126                               1.55
300/010/001  udduudduduud  -274.124                               1.55
200/010/001  udduduud      -273.937                               1.51
110/030/001  udududdududu  -273.901                               1.53
102/011/003  uuuududdddud  -273.900                               1.53
101/012/003  uuuuddduuddd  -273.899                               1.53
101/010/002  uudddduu      -273.740                               1.54
102/010/003  uuuuududdddd  -273.492                               1.52
110/020/001  udduduud      -273.367                               1.51
100/010/001  uddu          -273.364                               1.62
100/010/002  uudddduu      -273.363                               1.62
101/011/002  uudddduu      -273.362                               1.51
110/020/001  ududdudu      -273.328                               1.51
101/011/002  uuuudddd      -273.323                               1.51

The order that is called the lowest from here on, polymorph S44
uudduddudduu in 101/010/003

Heisenberg fit, E = −Σ J s·s′ over pairs of unit spins within 11.0 Å, polymorph S44: 55 orders, rms energy 192.285 meV, rms miss of an order that is left out 2.852 meV
pair   distance (Å)  pairs a cell  J (meV)         error (meV)
Ir–Ir  2.47–2.47     2             -70.819         0.197
Ir–Ir  3.00–3.00     2             2.836           0.225
Ir–Ir  4.83–4.83     1             0.088           0.315
Ir–Ir  4.88–4.93     2             -0.040          0.246
Ir–Ir  4.98–4.98     1             -0.257          0.326
Ir–Ir  5.46–5.51     7             1.062           0.064
Ir–Ir  5.52–5.52     1             -0.844          0.284
Ir–Ir  5.72–5.77     3             -0.011          0.152
Ir–Ir  5.78–5.78     1             -0.172          0.301
Ir–Ir  7.29–7.34     4             -0.029          0.123
Ir–Ir  7.36–7.40     4             -0.016          0.123
Ir–Ir  7.94–7.94     2             -0.129          0.206
Ir–Ir  8.47–8.47     2             not determined
Ir–Ir  9.31–9.35     4             not determined
Ir–Ir  9.77–9.81     8             -0.109          0.051
Ir–Ir  10.07–10.07   2             not determined
Ir–Ir  10.16–10.21   4             not determined
Ir–Ir  10.30–10.30   2             not determined
Ir–Ir  10.44–10.44   4             0.003           0.060
Ir–Ir  10.69–10.69   2             not determined
Ir–Ir  10.77–10.78   2             not determined
Ir–Ir  10.83–10.83   2             not determined
Ir–Ir  10.91–10.94   6             0.071           0.065

Our DFT code, HSE06, polymorph S44, the lowest order, run in supercell 101/010/003
Crystal: 90 atoms, lattice volume = 1680.552 Å³
Magnetization: 0.0000 μB (396.0000 up, 396.0000 down)
Absolute magnetization: 13.9015 μB (∫|ρ↑−ρ↓|, with the PAW one-centre terms)
E sigma→0 (E₀):  -227658.427308 eV

Our DFT code, HSE06, polymorph S44, a rival (uddu in 100/010/001), run in supercell 101/010/003
Crystal: 90 atoms, lattice volume = 1680.552 Å³
Magnetization: 0.0000 μB (396.0000 up, 396.0000 down)
Absolute magnetization: 13.4347 μB (∫|ρ↑−ρ↓|, with the PAW one-centre terms)
E sigma→0 (E₀):  -227658.402228 eV

That rival above the lowest order, polymorph S44. It is the closest among the orders that fit one supercell with the lowest, kept their moments before the hybrid and differ from it in the fitted pairs' alignments. The hybrid's difference is rounded to a hundredth of a meV
functional  meV a primitive cell
r²SCAN+U    0.762
HSE06       8.360
other orders that lie below that rival in r²SCAN+U and weren't run in HSE06: 8, the nearest within 0.002 meV of the lowest

Classical Monte Carlo on the fitted couplings, without anisotropy, polymorph S44. Those that aren't determined keep the damped fit's own values. The order parameter m is the root of the spins' share in their strongest wavevector, and the other columns are the largest cell's. χ is from the net moment's mean square with nothing subtracted, so in a cell with a net moment it grows with the cell
T (K)  m, 384 spins  m, 1440 spins  m, 3584 spins  C (k_B a spin)  χ (μB/T a spin)  net moment / saturation  wavevector
5      0.436         0.386          0.255          1.64            5.23e-05         0.001                    0.5 0.25 0.875
7.61   0.354         0.190          0.151          0.93            5.64e-05         0.001                    0.5 0.25 0.875
10     0.279         0.170          0.110          0.82            5.97e-05         0.002                    0.5 0.25 0
12.5   0.248         0.144          0.101          0.71            5.58e-05         0.002                    0.5 0.25 0
16.6   0.234         0.132          0.091          0.63            5.06e-05         0.002                    0.429 0.875 0.125

Peaks in that Monte Carlo, polymorph S44
spins  peak of m's variance (K)  maximum of smoothed C (K)  its height (k_B a spin)
384    7.2                       5                          1.33
1440   7.7                       6.61                       1.20
3584   7.49                      2 (the coldest run)        2.08
peak of m's variance for 8 sets of couplings drawn from the fit's errors, each cooled through half as many temperatures, 384 spins (K): 9.51, 13.63, 7.01, 7.17, 7.28, 8.45, 9.1, 7.64
their standard deviation (K): 2.19
m at the lowest temperature (2 K), from the smallest cell to the largest: 0.757, 0.576, 0.451
the largest cell's strongest wavevector at the 5 temperatures below the peak: 0.5 0.125 0 at 2; 0.5 0.25 0 at 2; 0.5 0.25 0.875 at 1
its highest m there: 0.451, too low to establish an order with one wavevector

The lowest order after its own relaxation in r²SCAN+U+D4, polymorph S44. A supercell has its own k-mesh, so this energy doesn't compare with the primitive cell's
state         atoms  volume (Å³ an atom)  space group  E (eV)         gap (eV)  moments (μB)
lowest order  90     18.669               Pm           -227941.51393  1.561     O |m| 0.00 to 0.18 Cr -0.00,+0.00,+0.00,+0.00,-0.00,-0.00 Ir |m| 0.59 to 0.60



Our DFT code, the lowest of the runs with spin–orbit coupling, polymorph S44. Fully relativistic potentials give this energy a zero of its own.
  R²SCAN+U gives a shell that isn't half full too little orbital moment, in an f shell by several times, so its orbital and total
  moments here are unreliable
Magnetization: |M| = 0.0028 μB,  M = (+0.0004, -0.0028, +0.0002) μB
E sigma→0 (E₀):  -227619.655351 eV
--- Hubbard shell moments (per corrected site; Tr N in electrons; μ in μ_B) ---
  shell 0 (Cr): Tr N=4.3625  μ_S=(+0.0000, -0.0000, +0.0000)  μ_L=(+0.0000, -0.0000, +0.0000)  μ=(+0.0000, -0.0001, +0.0000)
  shell 1 (Cr): Tr N=4.3658  μ_S=(+0.0000, +0.0000, +0.0000)  μ_L=(+0.0000, -0.0000, -0.0000)  μ=(+0.0000, -0.0000, +0.0000)
  shell 2 (Ir): Tr N=7.2704  μ_S=(+0.5654, +0.1359, +0.6860)  μ_L=(+0.2618, +0.0131, +0.2485)  μ=(+0.8272, +0.1490, +0.9344)
  shell 3 (Ir): Tr N=7.2710  μ_S=(+0.5645, +0.1367, +0.6875)  μ_L=(+0.2639, +0.0170, +0.2462)  μ=(+0.8285, +0.1538, +0.9337)
  shell 4 (Ir): Tr N=7.2702  μ_S=(-0.5655, -0.1394, -0.6863)  μ_L=(-0.2618, -0.0404, -0.2529)  μ=(-0.8274, -0.1798, -0.9392)
  (the other shells' lines are left out)



Our DFT code, high-frequency dielectric tensor by linear response in HSE06, polymorph S44, and the hybrid's share of exact exchange
  9.133   -0.000   -0.587
  0.000    2.492   -0.000
 -0.587   -0.000    2.793
3 / trace = 3 / 14.419 = 0.208
Our DFT code warned that the k-mesh looks too coarse for this response.

On the structure relaxed in r2SCAN+EpsX+D4, polymorph S44 (90 atoms, Pm, 18.391 Å³ an atom). The gaps are between the points of a coarse k-mesh, and so are upper limits
method and order                E (eV)         gap (eV)  net moment (μB)  moments (μB)
r2SCAN+EpsX+D4, lowest order    -227937.55155  2.495     0.0              O |m| 0.00 to 0.21 Cr -0.00,-0.00,+0.00,-0.00,-0.00,+0.00 Ir |m| 0.44 to 0.49
r2SCAN+EpsX+D4, parallel spins  -227936.78501  1.784     12.0             O |m| 0.00 to 0.23 Cr -0.00,-0.00,-0.00,-0.00,-0.00,-0.00 Ir |m| 0.43 to 0.43
HSE06+D4, lowest order          -227670.21317  1.746     0.0              O |m| 0.00 to 0.21 Cr -0.00,-0.00,+0.00,-0.00,+0.00,+0.00 Ir |m| 0.39 to 0.45

The lowest order's own cell after that relaxation, and its moments over 0.3 μB, polymorph S44
a =   0.0000  -9.8242   0.0002  (Å; length 9.824)
b =  -5.2454   0.0002 -10.4529  (Å; length 11.695)
c =  10.9584   0.0002 -10.2824  (Å; length 15.027)
element  fractional position   moment (μB)
Ir       0.2464 0.7306 0.2715  +0.48
Ir       0.2503 0.5433 0.4540  +0.49
Ir       0.7533 0.7306 0.2716  -0.48
Ir       0.7494 0.5433 0.4541  -0.49
Ir       0.2466 0.0637 0.9385  +0.44
Ir       0.2504 0.8768 0.1205  -0.44
Ir       0.7532 0.0636 0.9386  -0.44
Ir       0.7493 0.8767 0.1206  +0.44
Ir       0.2465 0.3971 0.6050  -0.49
Ir       0.2505 0.2098 0.7875  -0.49
Ir       0.7532 0.3971 0.6051  +0.49
Ir       0.7492 0.2098 0.7876  +0.49

Starting structure, polymorph S7, as r²SCAN+rVV10 relaxed it
atoms  volume (Å³ an atom)
30     17.752

Our DFT code, linear response in r²SCAN+U, polymorph S7, in a first state, with U in = Cr 4.0 eV, Ir 4.0 eV, cell repeated 1×1×1
Crystal: 30 atoms, lattice volume = 532.548 Å³
Cr (atom 24 and its equivalents): n₀ = 4.3671, χ₀ = -0.5748 eV⁻¹, χ = -0.1395 eV⁻¹, U = 5.429 eV
Cr (atom 25 and its equivalents): n₀ = 4.3673, χ₀ = -0.5746 eV⁻¹, χ = -0.1395 eV⁻¹, U = 5.430 eV
Ir (atom 26 and its equivalents): n₀ = 7.3966, χ₀ = -0.4259 eV⁻¹, χ = -0.1654 eV⁻¹, U = 3.606 eV
Ir (atom 27 and its equivalents): n₀ = 7.2262, χ₀ = -0.3893 eV⁻¹, χ = -0.1594 eV⁻¹, U = 3.597 eV
Ir (atom 28 and its equivalents): n₀ = 7.3966, χ₀ = -0.4259 eV⁻¹, χ = -0.1654 eV⁻¹, U = 3.606 eV
Ir (atom 29 and its equivalents): n₀ = 7.2262, χ₀ = -0.3893 eV⁻¹, χ = -0.1594 eV⁻¹, U = 3.597 eV

Our DFT code, linear response in r²SCAN+U, polymorph S7, in the lowest state of the search below, with U in = Cr 5.43 eV, Ir 3.6 eV, cell repeated 1×1×1
Crystal: 30 atoms, lattice volume = 532.548 Å³
Cr (atom 24 and its equivalents): n₀ = 4.3524, χ₀ = -0.5748 eV⁻¹, χ = -0.1396 eV⁻¹, U = 5.425 eV
Cr (atom 25 and its equivalents): n₀ = 4.3527, χ₀ = -0.5747 eV⁻¹, χ = -0.1397 eV⁻¹, U = 5.420 eV
Ir (atom 26 and its equivalents): n₀ = 7.3247, χ₀ = -0.4046 eV⁻¹, χ = -0.1651 eV⁻¹, U = 3.496 eV
Ir (atom 27 and its equivalents): n₀ = 7.2767, χ₀ = -0.4260 eV⁻¹, χ = -0.1655 eV⁻¹, U = 3.612 eV

U by element, polymorph S7. The U used comes from the state before the last search, as the mean over that element's sites, and the last column is how far it moves when recalculated in that search's lowest state
element  U used (eV)  from             change (eV)
Cr       5.43         linear response  -0.01
Ir       3.6          linear response  -0.05

Occupation-matrix control in r²SCAN+U, polymorph S7, Cr with 2 electrons: 12 of 12 starts converged, and the lowest 12 end within 1 meV an ion of each other
above lowest (eV an ion)  gap (eV)  moments (μB)
0.0000                    0.92      O |m| 0.00 to 0.18 Cr -0.01,-0.01 Ir |m| 0.36 to 0.58

Occupation-matrix control in r²SCAN+U, polymorph S7, Ir with 5 electrons: 5 of 5 starts converged (the shell has 1 high-spin filling), and the lowest 5 are listed
start                        above lowest (eV an ion)  gap (eV)  moments (μB)
↑ z2 xz yz xy, ↓ yz          0.0000                    1.18      O |m| 0.00 to 0.17 Cr +0.00,-0.00 Ir |m| 0.48 to 0.48
↑ z2 xz yz x2-y2 xy, ↓ none  0.0566                    0.51      O |m| 0.00 to 0.23 Cr +0.00,-0.00 Ir |m| 0.12 to 0.73
↑ xz yz xy, ↓ xz yz          0.0629                    0.08      O |m| 0.00 to 0.19 Cr +0.00,+0.00 Ir |m| 0.16 to 0.70
↑ z2 xz yz xy, ↓ xz          0.0906                    0.65      O |m| 0.00 to 0.20 Cr +0.00,+0.00 Ir |m| 0.45 to 0.57
↑ xz yz xy, ↓ xz xy          0.0906                    0.65      O |m| 0.00 to 0.20 Cr +0.00,-0.00 Ir |m| 0.45 to 0.57

U-ramping in r²SCAN+U, polymorph S7
share of U  E (eV)        gap (eV)
0           -76002.8291   0.072
0.1         -76000.28194  0.0
0.2         -75997.74673  0.0
0.4         -75992.8808   0.265
0.6         -75987.99475  0.538
0.8         -75983.16784  0.85
1           -75978.4071   1.184

The routes to the ground state at that U, polymorph S7. Each is named for its start, which the run is free to leave. The fillings tried have the nominal charge's count of electrons, or one within an electron of it. Where none of them beat the state that the search began with, an element's lowest filling is that state's
route                          E (eV)        gap (eV)  moments (μB)
lowest of all                  -75978.40712  1.182     O |m| 0.00 to 0.17 Cr +0.00,-0.00 Ir +0.48,+0.48,+0.48,+0.48
each element's lowest filling  -75978.40711  1.184     O |m| 0.00 to 0.17 Cr +0.00,+0.00 Ir +0.49,+0.48,+0.49,+0.48
Our code's search              -75978.40712  1.182     O |m| 0.00 to 0.17 Cr +0.00,-0.00 Ir +0.48,+0.48,+0.48,+0.48
U-ramping                      -75978.4071   1.184     O |m| 0.00 to 0.17 Cr +0.00,+0.00 Ir +0.49,+0.48,+0.49,+0.48

Unlike fillings after relaxation of the cell and atoms in r²SCAN+U+D4, polymorph S7. The spin orders are calculated on filling 2
state      atoms  volume (Å³ an atom)  space group  E (eV)        gap (eV)  moments (μB)
filling 1  30     18.046               P1           -75980.41758  1.352     O |m| 0.00 to 0.20 Cr +0.00,-0.00 Ir +0.43,+0.51,+0.45,+0.50
filling 2  30     18.046               P1           -75980.41762  1.352     O |m| 0.00 to 0.20 Cr +0.00,-0.00 Ir +0.43,+0.51,+0.45,+0.50

The primitive cell to which the supercells and wavevectors below refer, and its spins, polymorph S7
a =   5.3849  -4.6913   0.0138  (Å; length 7.142)
b =   5.4568   4.7731  -0.0308  (Å; length 7.250)
c =  -2.0893  -0.0648  10.5560  (Å; length 10.761)
element  fractional position   moment (μB)
Ir       0.2085 0.7052 0.9649  +0.43
Ir       0.4641 0.0057 0.9766  +0.51
Ir       0.7068 0.2102 0.9740  +0.45
Ir       0.0039 0.4614 0.9627  +0.50

Collinear spin orders in r²SCAN+U, polymorph S7: the lowest 14 of 40, each against parallel spins in its own supercell (rows of the matrix on the primitive cell)
supercell    spins         above parallel (meV a primitive cell)  gap (eV)
101/011/002  udduduud      -0.732                                 1.40
110/020/001  udduduud      -0.724                                 1.40
101/010/002  udduduud      1.532                                  1.49
100/020/001  uuuudddd      1.596                                  1.48
101/010/002  uuuudddd      3.292                                  1.49
100/010/001  uddu          5.659                                  1.51
100/010/002  udduduud      5.660                                  1.51
101/011/002  uuuudddd      5.830                                  1.50
110/020/001  uuuudddd      5.832                                  1.50
101/011/003  uuddudduduud  21.803                                 1.41
110/030/001  uuuddudduddu  24.501                                 1.41
110/030/001  uududuududdd  24.642                                 1.41
101/011/003  uuddduududdu  29.772                                 1.48
101/010/002  uududdud      30.346                                 1.42

The order that is called the lowest from here on, polymorph S7
udduduud in 101/011/002

Heisenberg fit, E = −Σ J s·s′ over pairs of unit spins within 11.0 Å, polymorph S7: 40 orders, rms energy 51.257 meV, rms miss of an order that is left out 2.446 meV
pair   distance (Å)  pairs a cell  J (meV)         error (meV)
Ir–Ir  2.43–2.44     2             19.280          0.203
Ir–Ir  3.00–3.00     2             2.230           0.194
Ir–Ir  4.34–4.34     1             0.494           0.353
Ir–Ir  4.70–4.76     2             -0.263          0.211
Ir–Ir  5.10–5.17     3             -0.068          0.179
Ir–Ir  5.41–5.54     8             -0.130          0.087
Ir–Ir  5.72–5.79     2             -0.165          0.200
Ir–Ir  7.14–7.25     8             -0.042          0.049
Ir–Ir  7.85–7.85     2             not determined
Ir–Ir  8.42–8.42     2             not determined
Ir–Ir  9.01–9.20     3             not determined
Ir–Ir  9.32–9.49     6             not determined
Ir–Ir  9.56–9.70     5             not determined
Ir–Ir  9.77–9.91     3             not determined
Ir–Ir  9.99–10.17    3             not determined
Ir–Ir  10.48–10.64   5             not determined
Ir–Ir  10.71–10.86   11            not determined
Ir–Ir  10.93–10.97   3             not determined
